# An interface by DFT for Li: Li20Zr2Ti

Its self-consistent runs, the preliminary ones and those for corrections included. Energies and band edges depend on the cutoff and k-points, and different programs and functionals share no zero. A gap that is reported also takes in k-points off these meshes
| Program | Functional | Cutoff (eV) | Cell | Å³/atom | k-points | Energy (eV) | Band edges on its mesh (eV) | Pressure (GPa) | Largest force (eV/Å) |
| --- | --- | --- | --- | --- | --- | --- | --- | --- | --- |
| Our DFT code | r2scan | 500 | Li3 | 20.829 | 21 | −615.39797 |  | 0.060 | 0.0170 |
| Our DFT code | r2scan | 500 | Li3 | 20.981 | 80 | −615.40224 |  | 0.000 | 0.0000 |
| Our DFT code | r2scan | 500 | Li3 | 20.986 | 385 | −615.40530 |  | −0.001 | 0.0000 |
| Our DFT code | r2scan | 500 | Na1Cl1 | 22.188 | 16 | −2576.32748 | 0.7590 6.7014 | −0.174 | 0.0000 |
| Our DFT code | r2scan | 500 | Na1Cl1 | 22.049 | 16 | −2576.32762 | 0.8076 6.7765 | −0.004 | 0.0000 |
| Our DFT code | r2scan | 500 | Na1Cl1 | 22.049 | 45 | −2576.32764 | 0.8075 6.7765 | −0.004 | 0.0000 |
| Our DFT code | r2scan | 500 | Cl4Na4 | 45.669 | 6 | −10304.91780 | −3.2474 2.6680 | −0.262 | 0.0043 |
| Our DFT code | r2scan | 500 | Cl4Na4 | 45.669 | 10 | −10304.91803 | −3.2475 2.6709 | −0.263 | 0.0043 |
| Our DFT code | r2scan | 500 | Na1Cl1 | 22.049 | 97 | −2576.32764 | 0.8076 6.7765 | −0.004 | 0.0000 |
| Our DFT code | r2scan | 500 | Li6 | 37.005 | 19 | −1230.29755 |  | 0.154 | 0.0056 |
| Our DFT code | r2scan | 500 | Li6 | 37.005 | 37 | −1230.28938 |  | 0.165 | 0.0168 |
| Our DFT code | r2scan | 500 | Li3 | 20.986 | 775 | −615.40648 |  | −0.005 | 0.0004 |
| Our DFT code | r2scan | 500 | Li6 | 38.817 | 43 | −1230.28788 |  | −0.187 | 0.0234 |
| Our DFT code | r2scan | 500 | Cl20Na20Li54 | 32.268 | 6 | −62598.02567 |  | −0.198 | 0.0396 |
| Our DFT code | r2scan | 500 | Cl20Na20Li54 | 32.268 | 19 | −62597.88016 |  | −0.194 | 0.0396 |
| Our DFT code | r2scan | 500 | Cl20Na20 | 75.831 | 19 | −51524.59023 | −4.7564 1.1620 | −0.158 | 0.0043 |
| Our DFT code | r2scan | 500 | Li54 | 56.171 | 19 | −11072.48984 |  | −0.123 | 0.0227 |
| Our DFT code | r2scan | 500 | Li54 | 56.171 | 6 | −11072.65686 |  | −0.140 | 0.0016 |
| Our DFT code | r2scan | 500 | Li54 | 56.171 | 6 | −11072.62733 |  | −0.127 | 0.0325 |
